# Phonons of KZnF3 in DFT: KTl2Zn12Ag6Au3F36

Calculated with VASP (r²SCAN+rVV10) and phonopy.

## The displacements

| Run | Atom | Displacement (Å) | Energy above the undisplaced cell (meV) | Restoring force over displacement (eV/Å²) | Electronic steps |
| --- | --- | --- | --- | --- | --- |
| 1 | F 1 | 0.0141 0.0000 0.0141 | 0.27 | 7.442 | 14 |
| 2 | K 49 | 0.0141 0.0141 0.0000 | 0.14 | 2.639 | 19 |
| 3 | Zn 65 | 0.0141 0.0141 0.0000 | 1.42 | 12.203 | 11 |
| 4 | F 1 | −0.0141 0.0000 −0.0141 | 0.26 | 7.439 | 12 |
| 5 | K 49 | −0.0141 −0.0141 0.0000 | 0.18 | 2.651 | 22 |
| 6 | Zn 65 | −0.0141 −0.0141 0.0000 | 1.45 | 12.201 | 21 |

## The run that the report quotes

```
DAV:   8    -0.630625677569E+03    0.12440E-03   -0.12993E-03  1264   0.439E-01    0.447E-02
DAV:   9    -0.630625625012E+03    0.52557E-04   -0.29942E-04  1208   0.305E-01    0.363E-02
DAV:  10    -0.630625598259E+03    0.26754E-04   -0.48697E-05  1152   0.598E-02    0.270E-02
DAV:  11    -0.630625564537E+03    0.33722E-04   -0.78903E-06   832   0.327E-02    0.687E-03
DAV:  12    -0.630625559506E+03    0.50303E-05   -0.22775E-06   624   0.582E-02    0.382E-03
DAV:  13    -0.630625562378E+03   -0.28721E-05   -0.23392E-06   600   0.317E-02    0.140E-03
DAV:  14    -0.630625562404E+03   -0.25233E-07   -0.26106E-06   632   0.997E-03
   1 F= -.63062556E+03 E0= -.63062556E+03  d E =-.941317E-33
```

```
  FREE ENERGIE OF THE ION-ELECTRON SYSTEM (eV)
  ---------------------------------------------------
  free  energy   TOTEN  =      -630.62556240 eV

  energy  without entropy=     -630.62556240  energy(sigma->0) =     -630.62556240
 POSITION                                       TOTAL-FORCE (eV/Angst)
 -----------------------------------------------------------------------------------
     12.10683      4.03090     -6.03220        -0.034235     -0.000000     -0.176256
      8.06179      4.03090      2.01545         0.001628     -0.000000     -0.003307
     12.09269      4.03090      2.01545         0.000187     -0.000000      0.000640
     16.12359      4.03090      2.01545         0.001831     -0.000000     -0.003141
     12.09269      0.00000      2.01545        -0.000709     -0.000097     -0.002888
      8.06179      0.00000     -6.04635         0.000915      0.001173     -0.001361
      4.03090      0.00000      2.01545        -0.000709      0.000097     -0.002888
      8.06179      0.00000      2.01545         0.000915     -0.001173     -0.001361
     12.09269      4.03090     -2.01545        -0.000741     -0.000000      0.003475
     16.12359      4.03090     -2.01545         0.003241     -0.000000      0.005994
     12.09269      4.03090      6.04635        -0.000886     -0.000000      0.003636
      8.06179      4.03090     -2.01545        -0.001256     -0.000000      0.001235
      4.03090      0.00000     -2.01545        -0.000227      0.002272      0.003312
      8.06179      0.00000     -2.01545         0.000243     -0.000077      0.001337
     12.09269      0.00000     -2.01545        -0.000227     -0.002272      0.003312
      8.06179      0.00000      6.04635         0.000243      0.000077      0.001337
     10.07724      4.03090     -4.03090        -0.013907     -0.000000     -0.001539
     14.10814      4.03090     -4.03090         0.027505     -0.000000      0.014933
     10.07724      4.03090      4.03090         0.001852     -0.000000      0.001008
     14.10814      4.03090      4.03090        -0.000447     -0.000000      0.000302
     10.07724      0.00000      4.03090        -0.000906      0.000533     -0.000306
      6.04635      0.00000     -4.03090         0.000811      0.001466      0.000212
     10.07724      0.00000     -4.03090        -0.000906     -0.000533     -0.000306
      6.04635      0.00000      4.03090         0.000811     -0.001466      0.000212
     10.07724      4.03090      0.00000        -0.000473     -0.000000      0.000271
     14.10814      4.03090     -0.00000         0.001812     -0.000000      0.000815
     18.13904      4.03090      0.00000         0.026689     -0.000000      0.014372
      6.04635      4.03090      0.00000        -0.014018     -0.000000     -0.001258
      2.01545      0.00000      0.00000         0.000812      0.001645      0.000193
      6.04635      0.00000      0.00000        -0.000884      0.000552     -0.000298
     10.07724      0.00000     -0.00000         0.000812     -0.001645      0.000193
     14.10814      0.00000      0.00000        -0.000884     -0.000552     -0.000298
     12.09269      2.01545     -4.03090        -0.002803     -0.020598      0.006558
      8.06179      2.01545      4.03090         0.001790     -0.002049      0.000514
     12.09269      2.01545      4.03090        -0.000077      0.001125      0.000652
      8.06179      2.01545     -4.03090        -0.000207      0.000293     -0.000594
     12.09269      6.04635     -4.03090        -0.002803      0.020598      0.006558
     16.12359      6.04635     -4.03090         0.001790      0.002049      0.000514
     12.09269      6.04635      4.03090        -0.000077     -0.001125      0.000652
     16.12359      6.04635      4.03090        -0.000207     -0.000293     -0.000594
     12.09269      2.01545     -0.00000         0.000028     -0.000880      0.000552
     16.12359      2.01545      0.00000         0.001889      0.002263      0.000420
      4.03090      2.01545      0.00000        -0.002791      0.020654      0.006613
      8.06179      2.01545      0.00000        -0.000312      0.000062     -0.000553
     12.09269      6.04635      0.00000         0.000028      0.000880      0.000552
     16.12359      6.04635     -0.00000         0.001889     -0.002263      0.000420
     20.15449      6.04635      0.00000        -0.002791     -0.020654      0.006613
      8.06179      6.04635      0.00000        -0.000312     -0.000062     -0.000553
     10.07724      2.01545     -6.04635         0.001707     -0.001331      0.004655
      6.04635      2.01545      2.01545         0.001757      0.001317      0.004735
     10.07724      2.01545      2.01545        -0.000598      0.000442      0.000179
     14.10814      2.01545      2.01545        -0.000532     -0.000519      0.000067
     18.13904      6.04635      2.01545         0.001707      0.001331      0.004655
     14.10814      6.04635     -6.04635         0.001757     -0.001317      0.004735
     10.07724      6.04635      2.01545        -0.000598     -0.000442      0.000179
     14.10814      6.04635      2.01545        -0.000532      0.000519      0.000067
     10.07724      2.01545     -2.01545         0.001388      0.000986     -0.001180
     14.10814      2.01545     -2.01545        -0.001325      0.001813     -0.002827
     10.07724      2.01545      6.04635        -0.001403     -0.001651     -0.002761
      6.04635      2.01545     -2.01545         0.001359     -0.001039     -0.001090
     10.07724      6.04635     -2.01545         0.001388     -0.000986     -0.001180
     14.10814      6.04635     -2.01545        -0.001325     -0.001813     -0.002827
     18.13904      6.04635     -2.01545        -0.001403      0.001651     -0.002761
     14.10814      6.04635      6.04635         0.001359      0.001039     -0.001090
     12.09269      4.03090     -4.03090         0.007974     -0.000000      0.058848
      8.06179      4.03090      4.03090        -0.010314     -0.000000     -0.001796
     12.09269      4.03090      4.03090        -0.000549     -0.000000     -0.002954
      8.06179      4.03090     -4.03090         0.003014     -0.000000      0.002025
      4.03090      0.00000     -4.03090         0.000845     -0.006636      0.000119
      8.06179      0.00000     -4.03090        -0.000827     -0.001769     -0.000017
      4.03090      0.00000      4.03090         0.000845      0.006636      0.000119
      8.06179      0.00000      4.03090        -0.000827      0.001769     -0.000017
     12.09269      4.03090      0.00000        -0.000470     -0.000000     -0.003016
     16.12359      4.03090      0.00000        -0.010095     -0.000000     -0.001915
      4.03090      4.03090      0.00000         0.008736     -0.000000      0.052869
      8.06179      4.03090      0.00000         0.003015     -0.000000      0.002108
      4.03090      0.00000      0.00000         0.000840     -0.006565      0.000107
      8.06179      0.00000      0.00000        -0.000828      0.001677     -0.000027
     12.09269      0.00000      0.00000         0.000840      0.006565      0.000107
      0.00000      0.00000      0.00000        -0.000828     -0.001677     -0.000027
 -----------------------------------------------------------------------------------
    total drift:                                0.000061     -0.000015      0.001857
```

## Frequencies at the wave vectors that the supercell holds, in THz

(0.500, 0.500, 0.500): 1.56 1.56 1.56 4.05 4.05 4.05 7.41 7.41 7.41 7.41 7.41 7.41 9.21 9.21 16.63

(0.500, 0.000, 0.500): 1.72 3.41 3.76 3.76 3.79 5.34 5.34 5.39 5.39 7.93 8.09 8.09 9.24 13.23 15.54

(0.500, 0.000, 0.000): 2.81 2.81 3.39 3.39 4.85 5.01 5.32 5.32 5.44 5.44 5.84 9.23 13.35 13.35 14.11

(−0.250, −0.250, 0.250): 2.85 2.85 3.56 3.80 4.01 4.01 5.45 5.77 5.77 6.70 6.70 8.39 11.72 11.72 16.10
